# Thermal expansion and heat capacity: K6Rb6Tl6Hg7Au7F32, polymorph S82

The nominal charges in K6Rb6Tl6Hg7Au7F32 are K +1, Rb +1, Tl +1, Hg +1, Au +1 and F -1.

Thermal expansion and heat capacity of polymorph S82, from harmonic phonons in the learned potential
| At 300 K | Value | Error bar | The bar covers |
| --- | --- | --- | --- |
| Volume expansion, first order (10⁻⁶/K) | 71.8 | ±9.0 | supercell, mesh and strain; the two theories |
| Volume expansion, quasi-harmonic over volume (10⁻⁶/K) | 80.0 | ±9.9 | the two theories; the fit's range |
| Grüneisen parameter, αBV/Cv | 1.23 | ±0.16 | supercell, mesh and strain; the two theories |
| Cp (J/(K mol of atoms)) | 23.94 | ±0.17 | supercell, mesh and strain; the expansion's bar |
| Vibrational entropy (J/(K mol of atoms)) | 38.45 | ±0.01 | supercell, mesh and strain |
| Static bulk modulus (GPa) | 35.2 | ±0.1 | supercell, mesh and strain |
| Bulk modulus, quasi-harmonic over volume (GPa) | 29.3 | ±1.0 | the fit's range |
| Cp (J/(g K)) | 0.286 | ±0.002 | supercell, mesh and strain; the expansion's bar |
| Debye temperature of the hot limit, from the mean square frequency (K) | 363 | not calculated | nothing |

Linear expansion of S82 at 300 K, to first order (10⁻⁶/K)
| Run | Along a | Along b | Along c | Least principal value | Middle | Greatest |
| --- | --- | --- | --- | --- | --- | --- |
| Main | 20.1 | 18.2 | 29.7 | 10.0 | 24.5 | 37.3 |
| Repeated with other settings | 14.6 | 17.6 | 30.6 | 9.4 | 20.8 | 37.8 |

Against temperature
| T (K) | Volume expansion, first order (10⁻⁶/K) | Volume expansion, quasi-harmonic over volume (10⁻⁶/K) | Cp, first order (J/(g K)) | Bulk modulus, quasi-harmonic over volume (GPa) |
| --- | --- | --- | --- | --- |
| 100 | 53.3 | 53.6 | 0.197 | 33.0 |
| 200 | 67.6 | 71.4 | 0.263 | 31.1 |
| 300 | 71.8 | 80.0 | 0.286 | 29.3 |
| 400 | 73.4 | 86.8 | 0.297 | 27.3 |
| 600 | 74.7 | 101.0 | 0.309 | 23.3 |

Sources of the error bar on the first-order volume expansion of S82, added in quadrature
| Source | Arithmetic | Change (10⁻⁶/K) |
| --- | --- | --- |
| supercell, mesh and strain | 68.06 − 71.78 | −3.72 |
| the two theories | 79.99 − 71.78 | 8.21 |

Limits and warnings
No bar covers anharmonicity beyond the quasi-harmonic level or the functional's error.
In S82 44% of the rms force at 300 K isn't harmonic, so its values at that temperature and above are rough.
No separate long-range electric term is added to the phonons, so the splitting of longitudinal from transverse optical modes is missing at Γ and rough near it.
Values above room temperature assume that the phase survives. The electrons' heat capacity is left out.

Wall time and hardware
The relaxation and the phonons at rest, under strain and at each volume, with their tests, in the learned potential, for S82 (64 atoms in the cell): 198 s on one H100 and 20 CPU cores, both shared with up to five other calculations.


The route over volume fits a parabola to the phonons' free energy and entropy. On the same volumes, other polynomials give:
| T (K) | Fit | Volume expansion (10⁻⁶/K) | Bulk modulus (GPa) |
| --- | --- | --- | --- |
| 600 | Parabola, as above | 101.0 | 23.3 |
| 600 | Cubic | 65.8 | 34.4 |
| 600 | Quartic | 58.6 | 39.2 |
So these quasi-harmonic values hang on the fit's order, which no bar covers. The higher orders also follow the noise more, so they
  don't replace the parabola's.